# Searches of neighbouring compositions: Ca3Cr2Ga2O3F18

DFT here is VASP in r²SCAN+rVV10. “The potential” is a learned interatomic potential.

CrOF4, as DFT relaxed it:
P1; a 5.309, b 6.871, c 9.487, α 100.3, β 102.5, γ 108.5
Cr 0.896 0.605 0.338
Cr 0.699 0.176 0.671
Cr 0.199 0.676 0.672
Cr 0.395 0.105 0.338
O 0.348 0.258 0.006
O 0.749 0.023 0.003
O 0.309 0.411 0.978
O 0.786 0.868 0.031
F 0.584 0.629 0.277
F 0.511 0.652 0.732
F 0.710 0.348 0.828
F 0.981 0.539 0.178
F 0.385 0.934 0.182
F 0.113 0.741 0.832
F 0.901 0.044 0.737
F 0.193 0.237 0.272
F 0.723 0.312 0.327
F 0.014 0.379 0.645
F 0.371 0.969 0.682
F 0.632 0.009 0.468
F 0.225 0.606 0.467
F 0.869 0.675 0.542
F 0.463 0.272 0.541
F 0.081 0.902 0.365
Cr has 6 F at 1.70–1.96 Å; O–O contacts of 1.20 Å.

The relaxation of CrOF4 on the coarser k-mesh, printed by the script:
step   energy/eV  volume/Å³  force/(eV/Å)  pressure/GPa  cycles
   1  -188.63243    325.808        0.3285         0.805       5
   2  -188.64681    319.333         0.345          1.09      13
   3  -188.68357    311.134        0.1859         0.462      14
   4  -188.67934    307.777          0.19        -0.251      14
   5  -188.68021    306.729        0.1779         -0.41      15
   6  -188.67995    306.617        0.2789        -0.458      15
   7  -188.68726    310.733        0.1739         0.089      16
   8  -188.69382    308.685        0.0516           0.1      15
   9  -188.69517    307.844        0.1967        -0.193      15
  10  -188.69573    307.869        0.0408        -0.067      15
  11  -188.69564    308.426        0.0629         0.086      13
  12   -188.6962    308.871        0.0709        -0.055      14
  13  -188.69632    307.995         0.052          0.06      13
  14  -188.69679    308.831        0.0123        -0.022      15

VASP's OSZICAR for CrOF4, on the final 5×4×3 k-mesh:
       N       E                     dE             d eps       ncg     rms          rms(c)
DAV:   1    -0.188696570820E+03   -0.18870E+03   -0.64915E-05 16788   0.718E-02    0.116E-02
DAV:   2    -0.188696570836E+03   -0.15611E-07   -0.52611E-06 13432   0.405E-02    0.802E-03
DAV:   3    -0.188696570125E+03    0.71028E-06   -0.55652E-06 11456   0.254E-02    0.295E-03
DAV:   4    -0.188696569983E+03    0.14202E-06   -0.25212E-06 10448   0.274E-02    0.241E-03
DAV:   5    -0.188696569827E+03    0.15593E-06   -0.15494E-06  9960   0.175E-02
   1 F= -.18869657E+03 E0= -.18869657E+03  d E =-.698782E-05  mag=    12.0000

CrOF3, as DFT relaxed it:
I41/amd (origin choice 1); a 7.126, b 7.126, c 10.279, α 90.0, β 90.0, γ 90.0
Cr 8c 0.750 0.000 0.875
O 8e 0.000 0.000 0.559
F 16g 0.190 0.810 0.000
F 8e 0.000 0.000 0.813
Cr has 6 F at 1.89–1.91 Å; O–O contacts of 1.21 Å.

The relaxation of CrOF3 on the coarser k-mesh, printed by the script:
step   energy/eV  volume/Å³  force/(eV/Å)  pressure/GPa  cycles
   1  -172.64546    261.809        0.1549         0.698      20
   2  -172.62961    256.607         0.155         2.168      13
   3  -172.66162    261.007        0.0143          0.03      21

VASP's OSZICAR for CrOF3, on the final 4×4×5 k-mesh:
       N       E                     dE             d eps       ncg     rms          rms(c)
DAV:   1     0.468662915113E+04    0.46866E+04   -0.79330E+04 13072   0.217E+03
DAV:   2     0.840964214428E+03   -0.38457E+04   -0.36804E+04 15940   0.118E+03
DAV:   3    -0.873581424543E+02   -0.92832E+03   -0.85813E+03 21856   0.632E+02
DAV:   4    -0.249914417561E+03   -0.16256E+03   -0.15252E+03 23208   0.331E+02
DAV:   5    -0.268546133463E+03   -0.18632E+02   -0.17954E+02 23064   0.992E+01
DAV:   6    -0.270992274940E+03   -0.24461E+01   -0.23777E+01 23168   0.395E+01    0.492E+01
DAV:   7    -0.171189512263E+03    0.99803E+02   -0.52718E+01 20200   0.984E+01    0.288E+01
DAV:   8    -0.171266035547E+03   -0.76523E-01   -0.18983E+01 22424   0.306E+01    0.211E+01
DAV:   9    -0.171801846975E+03   -0.53581E+00   -0.76058E+00 21464   0.309E+01    0.142E+01
DAV:  10    -0.172347986108E+03   -0.54614E+00   -0.19810E+00 23136   0.126E+01    0.106E+01
DAV:  11    -0.172604949198E+03   -0.25696E+00   -0.11268E+00 18656   0.130E+01    0.217E+00
DAV:  12    -0.172636975376E+03   -0.32026E-01   -0.22948E-01 21752   0.718E+00    0.122E+00
DAV:  13    -0.172658055750E+03   -0.21080E-01   -0.61964E-02 21872   0.275E+00    0.594E-01
DAV:  14    -0.172659571071E+03   -0.15153E-02   -0.50494E-03 22328   0.692E-01    0.397E-01
DAV:  15    -0.172660898836E+03   -0.13278E-02   -0.24413E-03 21552   0.653E-01    0.873E-02
DAV:  16    -0.172660995149E+03   -0.96313E-04   -0.42281E-04 20584   0.261E-01    0.542E-02
DAV:  17    -0.172661039807E+03   -0.44658E-04   -0.11719E-04 20176   0.109E-01    0.334E-02
DAV:  18    -0.172661043750E+03   -0.39433E-05   -0.26163E-05 12696   0.751E-02
   1 F= -.17266104E+03 E0= -.17266104E+03  d E =-.750642E-21  mag=    16.0001

CaCrOF6, as DFT relaxed it:
P2; a 8.072, b 8.146, c 8.101, α 90.0, β 90.5, γ 90.0
Ca 2e 0.754 0.735 0.259
Ca 2e 0.246 0.236 0.258
Cr 2e 0.749 0.736 0.764
Cr 2e 0.252 0.235 0.763
O 2e 0.574 0.986 0.500
O 2e 0.999 0.485 0.574
F 2e 0.766 0.957 0.763
F 2e 0.528 0.747 0.729
F 2e 0.970 0.724 0.798
F 2e 0.781 0.731 0.535
F 2e 0.235 0.014 0.763
F 2e 0.715 0.741 0.989
F 2e 0.268 0.457 0.762
F 2e 0.025 0.246 0.797
F 2e 0.479 0.225 0.729
F 2e 0.217 0.237 0.540
F 2e 0.734 0.514 0.767
F 2e 0.287 0.234 0.982
Ca has 6 F at 2.21–2.30 Å; Cr has 6 F at 1.79–1.88 Å; O–O contacts of 1.20 Å.

The relaxation of CaCrOF6 on the coarser k-mesh, printed by the script:
step   energy/eV  volume/Å³  force/(eV/Å)  pressure/GPa  cycles
   1  -309.47947    535.004        0.3213         0.682      30
   2  -309.46641    524.374        0.3327         1.365      20
   3  -309.51005    532.635        0.0381        -0.053      26

VASP's OSZICAR for CaCrOF6, on the final 3×3×3 k-mesh:
       N       E                     dE             d eps       ncg     rms          rms(c)
DAV:   1     0.791014232396E+04    0.79101E+04   -0.13517E+05  8048   0.200E+03
DAV:   2     0.155571847349E+04   -0.63544E+04   -0.60948E+04 10438   0.113E+03
DAV:   3    -0.104538543552E+03   -0.16603E+04   -0.15367E+04 14260   0.600E+02
DAV:   4    -0.438114262584E+03   -0.33358E+03   -0.31712E+03 14800   0.343E+02
DAV:   5    -0.487790273301E+03   -0.49676E+02   -0.48613E+02 14800   0.142E+02
DAV:   6    -0.496494880222E+03   -0.87046E+01   -0.85423E+01 14800   0.735E+01    0.695E+01
DAV:   7    -0.319516783026E+03    0.17698E+03   -0.86080E+01 13224   0.969E+01    0.400E+01
DAV:   8    -0.310286394028E+03    0.92304E+01   -0.28852E+01 14520   0.404E+01    0.302E+01
DAV:   9    -0.308547303916E+03    0.17391E+01   -0.20154E+01 14176   0.347E+01    0.238E+01
DAV:  10    -0.309242749385E+03   -0.69545E+00   -0.35290E+00 14304   0.167E+01    0.191E+01
DAV:  11    -0.309282055779E+03   -0.39306E-01   -0.22638E+00 14184   0.103E+01    0.943E+00
DAV:  12    -0.309431551536E+03   -0.14950E+00   -0.10786E+00 14184   0.797E+00    0.364E+00
DAV:  13    -0.309502754955E+03   -0.71203E-01   -0.48448E-01 13856   0.858E+00    0.122E+00
DAV:  14    -0.309516097536E+03   -0.13343E-01   -0.56137E-02 14544   0.276E+00    0.633E-01
DAV:  15    -0.309513804399E+03    0.22931E-02   -0.13484E-02 14136   0.113E+00    0.360E-01
DAV:  16    -0.309515265313E+03   -0.14609E-02   -0.39238E-03 14320   0.673E-01    0.175E-01
DAV:  17    -0.309515908019E+03   -0.64271E-03   -0.10691E-03 14240   0.355E-01    0.989E-02
DAV:  18    -0.309516112452E+03   -0.20443E-03   -0.22685E-04 13224   0.150E-01    0.656E-02
DAV:  19    -0.309516443467E+03   -0.33102E-03   -0.14860E-04 11104   0.118E-01    0.574E-02
DAV:  20    -0.309516428739E+03    0.14728E-04   -0.65759E-05  8024   0.684E-02    0.534E-02
DAV:  21    -0.309516538032E+03   -0.10929E-03   -0.39183E-04 10848   0.178E-01    0.491E-02
DAV:  22    -0.309516588493E+03   -0.50461E-04   -0.99388E-05  8392   0.656E-02    0.446E-02
DAV:  23    -0.309516641717E+03   -0.53224E-04   -0.83602E-05  6720   0.890E-02    0.375E-02
DAV:  24    -0.309516685119E+03   -0.43403E-04   -0.63865E-04 10240   0.206E-01    0.293E-02
DAV:  25    -0.309516702007E+03   -0.16887E-04   -0.19875E-04  9048   0.996E-02    0.220E-02
DAV:  26    -0.309516752830E+03   -0.50823E-04   -0.61445E-05  6840   0.756E-02    0.178E-02
DAV:  27    -0.309516760187E+03   -0.73575E-05   -0.22973E-04  8368   0.131E-01    0.135E-02
DAV:  28    -0.309516757780E+03    0.24068E-05   -0.91894E-05  7112   0.597E-02
   1 F= -.30951676E+03 E0= -.30951676E+03  d E =-.239744E-11  mag=    12.0001

CrF4, as DFT relaxed it:
P212121; a 4.966, b 5.220, c 8.839, α 90.0, β 90.0, γ 90.0
Cr 4a 0.341 0.633 0.369
F 4a 0.935 0.146 0.245
F 4a 0.463 0.950 0.280
F 4a 0.267 0.359 0.465
F 4a 0.672 0.665 0.480
Cr has 6 F at 1.70–1.93 Å.

The relaxation of CrF4 on the coarser k-mesh, printed by the script:
step   energy/eV  volume/Å³  force/(eV/Å)  pressure/GPa  cycles
   1  -165.50073    235.784        0.3409        -2.245      29
   2  -165.51641    231.098        0.3302        -1.338      12
   3   -165.5384    229.847        0.0615         0.208      14
   4  -165.54293    230.627        0.0595         0.089      14
   5  -165.54574    230.539        0.0207        -0.013      14
   6  -165.54975    230.566        0.0376        -0.159      13
   7   -165.5674    230.369         0.212        -0.937      14
   8  -165.56234    229.861        0.4686        -1.882      14
   9  -165.58193    229.904        0.1406        -0.628      13
  10  -165.58139    228.683        0.1716        -0.535      14
  11  -165.59261    229.432        0.0371        -0.215      14
  12   -165.5942    229.119        0.0123        -0.054      13

VASP's OSZICAR for CrF4, on the final 5×5×3 k-mesh:
       N       E                     dE             d eps       ncg     rms          rms(c)
DAV:   1     0.510427595850E+04    0.51043E+04   -0.81697E+04  8664   0.233E+03
DAV:   2     0.915864593250E+03   -0.41884E+04   -0.40035E+04 10469   0.123E+03
DAV:   3    -0.894749026875E+02   -0.10053E+04   -0.92609E+03 14860   0.681E+02
DAV:   4    -0.257914454200E+03   -0.16844E+03   -0.16032E+03 15640   0.327E+02
DAV:   5    -0.273752812089E+03   -0.15838E+02   -0.15402E+02 15496   0.968E+01
DAV:   6    -0.275392281496E+03   -0.16395E+01   -0.15986E+01 15624   0.370E+01    0.482E+01
DAV:   7    -0.173349974252E+03    0.10204E+03   -0.45734E+01 14016   0.110E+02    0.285E+01
DAV:   8    -0.168394636470E+03    0.49553E+01   -0.57959E+01 15120   0.123E+02    0.269E+01
DAV:   9    -0.165666766255E+03    0.27279E+01   -0.84724E+00 15120   0.836E+01    0.202E+01
DAV:  10    -0.165370550758E+03    0.29622E+00   -0.96323E-01 15584   0.857E+00    0.201E+01
DAV:  11    -0.165357840152E+03    0.12711E-01   -0.27858E-02 15528   0.204E+00    0.204E+01
DAV:  12    -0.169537095626E+03   -0.41793E+01   -0.23677E+01 14352   0.607E+01    0.213E+01
DAV:  13    -0.167980132807E+03    0.15570E+01   -0.19003E+00 14472   0.167E+01    0.172E+01
DAV:  14    -0.165665985068E+03    0.23141E+01   -0.60214E+00 14984   0.255E+01    0.548E+00
DAV:  15    -0.165571009807E+03    0.94975E-01   -0.93289E-01 15016   0.112E+01    0.242E+00
DAV:  16    -0.165592369166E+03   -0.21359E-01   -0.43911E-02 15464   0.252E+00    0.278E+00
DAV:  17    -0.165620968085E+03   -0.28599E-01   -0.20551E-02 14952   0.146E+00    0.259E+00
DAV:  18    -0.165603722848E+03    0.17245E-01   -0.50561E-02 14352   0.254E+00    0.148E+00
DAV:  19    -0.165595721589E+03    0.80013E-02   -0.28499E-02 15240   0.173E+00    0.747E-01
DAV:  20    -0.165594913060E+03    0.80853E-03   -0.41087E-03 14904   0.953E-01    0.418E-01
DAV:  21    -0.165594925583E+03   -0.12523E-04   -0.36228E-03 14632   0.639E-01    0.117E-01
DAV:  22    -0.165594983009E+03   -0.57427E-04   -0.58261E-04 15608   0.210E-01    0.387E-02
DAV:  23    -0.165595013264E+03   -0.30255E-04   -0.51759E-05 11056   0.772E-02    0.143E-02
DAV:  24    -0.165595016821E+03   -0.35565E-05   -0.81110E-06  5432   0.488E-02
   1 F= -.16559502E+03 E0= -.16559502E+03  d E =-.281298E-15  mag=     8.0000

O, as DFT relaxed it:
C2/m; a 5.628, b 3.272, c 4.215, α 90.0, β 121.6, γ 90.0
O 4i 0.521 0.500 0.156
O–O contacts of 1.21 Å.

The relaxation of O on the coarser k-mesh, printed by the script:
step  energy/eV  volume/Å³  force/(eV/Å)  pressure/GPa  cycles
   1    -11.602     37.096        1.6861          -3.3      19
   2   -11.6032     36.359        1.6812        -3.323      12
   3   -11.6108     32.084        1.4125         -2.62      13
   4  -11.61164     31.813        1.3278         3.004      12
   5  -11.62405     36.474        0.3525        -0.935      14
   6  -11.62739     34.811        0.1658        -0.515      12
   7  -11.62689     31.366        0.0635          0.44      13
   8  -11.63092     33.064        0.2554        -0.515      13
   9  -11.63252     32.194          0.31        -0.506      11
  10  -11.63317      32.34        0.2846         0.635      12
  11  -11.63546     32.888        0.1296        -0.302      12
  12  -11.63578     32.996        0.1049        -0.259      11
  13  -11.63597     33.188        0.0408        -0.013      12
  14  -11.63599     33.132        0.0681        -0.212      12
  15  -11.63602     33.067        0.0033        -0.077      12

VASP's OSZICAR for O, on the final 13×12×9 k-mesh:
       N       E                     dE             d eps       ncg     rms          rms(c)
DAV:   1     0.924235187546E+02    0.92424E+02   -0.59968E+03 53452   0.733E+02
DAV:   2    -0.907791549631E+01   -0.10150E+03   -0.86574E+02 66642   0.289E+02
DAV:   3    -0.157691580353E+02   -0.66912E+01   -0.65895E+01 77135   0.691E+01
DAV:   4    -0.158821616989E+02   -0.11300E+00   -0.11291E+00 70098   0.115E+01
DAV:   5    -0.158847937027E+02   -0.26320E-02   -0.26316E-02 74327   0.192E+00
DAV:   6    -0.158848735420E+02   -0.79839E-04   -0.79832E-04 71868   0.349E-01    0.607E+00
DAV:   7    -0.115517171239E+02    0.43332E+01   -0.76151E-01 62070   0.124E+01    0.411E+00
DAV:   8    -0.116418191329E+02   -0.90102E-01   -0.29687E-01 72993   0.553E+00    0.193E+00
DAV:   9    -0.116138669820E+02    0.27952E-01   -0.87754E-02 82262   0.281E+00    0.983E-01
DAV:  10    -0.116348087841E+02   -0.20942E-01   -0.29323E-02 63256   0.196E+00    0.320E-01
DAV:  11    -0.116356508221E+02   -0.84204E-03   -0.21245E-03 70067   0.524E-01    0.127E-01
DAV:  12    -0.116357506184E+02   -0.99796E-04   -0.32597E-04 62289   0.226E-01    0.687E-02
DAV:  13    -0.116358714025E+02   -0.12078E-03   -0.10593E-04 60684   0.107E-01    0.123E-02
DAV:  14    -0.116358758479E+02   -0.44454E-05   -0.63748E-06 76452   0.201E-02    0.783E-03
DAV:  15    -0.116358775286E+02   -0.16807E-05   -0.58867E-06 61994   0.245E-02    0.395E-03
DAV:  16    -0.116358774535E+02    0.75158E-07   -0.82432E-07 63200   0.829E-03
   1 F= -.11635877E+02 E0= -.11635877E+02  d E =-.857000E-19  mag=     2.0000

CaCrF6, as DFT relaxed it:
R-3; a 5.080, b 5.080, c 14.266, α 90.0, β 90.0, γ 120.0
Ca 3b 0.333 0.667 0.167
Cr 3a 0.000 0.000 0.000
F 18f 0.673 0.628 0.259
Ca has 6 F at 2.26 Å; Cr has 6 F at 1.82 Å.

The relaxation of CaCrF6 on the coarser k-mesh, printed by the script:
step  energy/eV  volume/Å³  force/(eV/Å)  pressure/GPa  cycles
   1   -71.7974    115.459        0.0889        -1.617      20
   2  -71.80991    113.163          0.09        -1.505      13
   3  -71.83194    107.721          0.08        -0.749      13
   4  -71.83464    105.797        0.0167         0.266      12
   5  -71.83486    106.387        0.0007          0.26      10
   6  -71.81771    111.642        0.0695        -1.385      14
   7   -71.8338    107.513        0.0051        -0.249      13
   8  -71.83448    106.968         0.001        -0.122      12
   9  -71.83478    106.294        0.0023          0.03      12

VASP's OSZICAR for CaCrF6, on the final 6×6×5 k-mesh:
       N       E                     dE             d eps       ncg     rms          rms(c)
DAV:   1     0.141129608133E+04    0.14113E+04   -0.34018E+04 17556   0.192E+03
DAV:   2     0.134773575658E+03   -0.12765E+04   -0.11978E+04 22300   0.105E+03
DAV:   3    -0.984702950341E+02   -0.23324E+03   -0.22516E+03 27968   0.419E+02
DAV:   4    -0.112076144846E+03   -0.13606E+02   -0.13451E+02 27352   0.129E+02
DAV:   5    -0.112671516025E+03   -0.59537E+00   -0.58472E+00 25252   0.251E+01
DAV:   6    -0.112727492273E+03   -0.55976E-01   -0.55379E-01 25982   0.743E+00    0.280E+01
DAV:   7    -0.745468616137E+02    0.38181E+02   -0.20014E+01 22912   0.754E+01    0.165E+01
DAV:   8    -0.722691291212E+02    0.22777E+01   -0.17715E+01 27808   0.765E+01    0.153E+01
DAV:   9    -0.718293982256E+02    0.43973E+00   -0.17372E+00 26382   0.424E+01    0.122E+01
DAV:  10    -0.721151478266E+02   -0.28575E+00   -0.94489E-01 27784   0.253E+01    0.910E+00
DAV:  11    -0.718655153902E+02    0.24963E+00   -0.50124E-01 25882   0.184E+01    0.332E+00
DAV:  12    -0.718378754888E+02    0.27640E-01   -0.19211E-01 27916   0.122E+01    0.964E-01
DAV:  13    -0.718359173402E+02    0.19581E-02   -0.42384E-02 27796   0.442E+00    0.451E-01
DAV:  14    -0.718360421447E+02   -0.12480E-03   -0.73986E-03 28268   0.170E+00    0.272E-01
DAV:  15    -0.718365373811E+02   -0.49524E-03   -0.68975E-04 27366   0.334E-01    0.199E-01
DAV:  16    -0.718363992174E+02    0.13816E-03   -0.48364E-04 27374   0.644E-01    0.676E-02
DAV:  17    -0.718364023921E+02   -0.31747E-05   -0.43320E-05 25670   0.784E-02    0.434E-02
DAV:  18    -0.718364066335E+02   -0.42414E-05   -0.15601E-05 15376   0.637E-02    0.683E-03
DAV:  19    -0.718364070211E+02   -0.38753E-06   -0.18789E-06  9814   0.291E-02
   1 F= -.71836407E+02 E0= -.71836407E+02  d E =-.178989E-11  mag=     2.0000

The lowest states of the two searches for CrO2F2, in the potential:
group    atoms  Å³/atom  meV/atom
P21/c       20    12.34       0.0
P21/c       20    12.33       0.0
C2/c        10    12.70       4.9
P2/c        10    12.66       5.4
P2/c        10    12.67       5.4
Pcca        20    12.80       6.6
P-1         20    12.86       6.8
P1          20    12.53      14.7
P1          20    12.53      14.7
P1          30    12.97      15.7
P212121     20    14.40      18.8
C2/c        10    14.32      20.9

The lowest of them:
P21/c; a 5.627, b 4.860, c 9.035, α 90.0, β 92.9, γ 90.0
Cr 4e 0.321 0.440 0.127
O 4e 0.892 0.393 0.812
O 4e 0.797 0.673 0.441
F 4e 0.343 0.638 0.952
F 4e 0.546 0.701 0.704
Cr has 4 O/F at 1.57–1.86 Å.

The lowest states of the two searches for CrOF4, in the potential:
group  atoms  Å³/atom  meV/atom
P-1       24    13.57       0.0
P-1       24    13.12       0.6
P-1       24    13.79       0.7
P-1       24    13.84       0.7
P21/c     24    13.18       1.0
P21/c     24    13.19       1.0
P-1       48    13.24       1.1
P-1       24    13.29       1.1
P-1       24    13.29       1.1
P21/c     24    13.36       1.4
Cc        24    13.36       1.6
P-1       24    14.18       3.1

The lowest of them:
P1; a 5.317, b 7.012, c 9.788, α 98.2, β 102.9, γ 109.5
Cr 0.895 0.613 0.345
Cr 0.700 0.169 0.664
Cr 0.200 0.668 0.665
Cr 0.395 0.112 0.345
O 0.366 0.273 0.013
O 0.731 0.008 0.997
O 0.294 0.408 0.976
O 0.799 0.871 0.033
F 0.585 0.636 0.282
F 0.510 0.645 0.727
F 0.699 0.326 0.812
F 0.988 0.555 0.194
F 0.395 0.955 0.197
F 0.107 0.726 0.815
F 0.909 0.045 0.729
F 0.185 0.236 0.280
F 0.716 0.326 0.335
F 0.009 0.379 0.640
F 0.378 0.955 0.674
F 0.638 0.020 0.470
F 0.224 0.608 0.469
F 0.870 0.673 0.540
F 0.456 0.261 0.539
F 0.085 0.902 0.369
Cr has 6 F at 1.69–1.94 Å; O–O contacts of 1.20 Å.

The lowest states of the two searches for CrOF3, in the potential:
group    atoms  Å³/atom  meV/atom
I41/amd     20    13.09       0.0
I41/amd     20    13.09       0.0
P1          40    13.09       0.0
P1          60    13.09       0.1
C2          20    13.09       0.1
C2          20    13.09       0.2
C2          20    13.09       0.2
P1          20    13.09       0.2
P-1         40    13.40      50.3
Cmmm        10    12.21      52.6
P-1         30    12.07      58.8
P1          40    15.27      59.9

The lowest of them:
I41/amd (origin choice 1); a 7.140, b 7.140, c 10.271, α 90.0, β 90.0, γ 90.0
Cr 8c 0.750 0.000 0.875
O 8e 0.000 0.000 0.559
F 16g 0.188 0.812 0.000
F 8e 0.000 0.000 0.815
Cr has 6 F at 1.89–1.91 Å; O–O contacts of 1.21 Å.

The lowest of them:
P-1; a 6.047, b 6.280, c 6.561, α 97.5, β 114.3, γ 110.3
Ca 2i 0.251 0.127 0.374
Cr 1g 0.000 0.500 0.500
Cr 1d 0.500 0.000 0.000
O 2i 0.975 0.583 0.017
F 2i 0.491 0.939 0.279
F 2i 0.012 0.214 0.555
F 2i 0.712 0.469 0.562
F 2i 0.811 0.956 0.055
F 2i 0.717 0.326 0.184
Ca has 8 F at 2.34–2.64 Å; Cr has 6 F at 1.89–1.94 Å; O–O contacts of 1.20 Å.

The lowest states of the two searches for CaCrO2F4, in the potential:
group   atoms  Å³/atom  meV/atom
P1         16    13.20       0.0
P21212     16    13.85       2.6
P21212     16    13.84       2.7
P-421m     16    13.98       2.9
P-421m     16    13.97       2.9
Cc         32    14.75       8.1
P-1        64    13.40       8.3
I-42m      16    14.88       8.3
I222       16    14.88       8.3
P1         64    13.43      11.5
P1         32    13.50      18.2
P1         32    13.84      19.1

The lowest of them:
P1; a 5.536, b 6.613, c 6.666, α 75.1, β 68.0, γ 70.8
Ca 0.195 0.442 0.859
Ca 0.629 0.162 0.246
Cr 0.848 0.507 0.388
Cr 0.952 0.096 0.707
O 0.854 0.199 0.477
O 0.422 0.785 0.964
O 0.370 0.840 0.138
O 0.977 0.847 0.761
F 0.223 0.423 0.205
F 0.944 0.463 0.646
F 0.777 0.482 0.138
F 0.025 0.143 0.945
F 0.309 0.090 0.557
F 0.480 0.568 0.555
F 0.590 0.191 0.892
F 0.827 0.805 0.293
Ca has 7 O/F at 2.21–2.57 Å; Cr has 5 or 6 O/F at 1.56–1.96 Å, not counting any longer bonds; O–O contacts of 1.20 Å.

The lowest states of the two searches for CaCrOF6, in the potential:
group  atoms  Å³/atom  meV/atom
P2        36    14.86       0.0
I222      36    14.93       0.3
P1        18    13.67       0.6
P-1       18    16.16       0.8
P1        54    14.93       0.9
C222      54    14.94       0.9
P1        36    13.73       1.2
P1        36    13.66       1.3
P1        54    14.97       1.4
P1        36    13.60       1.5
P1        36    13.76       1.5
C2        54    15.00       1.6

The lowest of them:
P2; a 8.091, b 8.148, c 8.116, α 90.0, β 90.5, γ 90.0
Ca 2e 0.753 0.735 0.257
Ca 2e 0.247 0.236 0.257
Cr 2e 0.749 0.736 0.763
Cr 2e 0.251 0.235 0.762
O 2e 0.574 0.987 0.499
O 2e 0.997 0.486 0.574
F 2e 0.764 0.956 0.764
F 2e 0.529 0.747 0.733
F 2e 0.969 0.726 0.792
F 2e 0.777 0.732 0.535
F 2e 0.235 0.015 0.761
F 2e 0.720 0.738 0.987
F 2e 0.267 0.456 0.761
F 2e 0.025 0.244 0.791
F 2e 0.478 0.225 0.733
F 2e 0.221 0.239 0.540
F 2e 0.734 0.515 0.765
F 2e 0.281 0.233 0.980
Ca has 6 F at 2.21–2.31 Å; Cr has 6 F at 1.78–1.87 Å; O–O contacts of 1.20 Å.

The lowest states of the two searches for Ca2CrOF7, in the potential:
group  atoms  Å³/atom  meV/atom
P-1       22    13.21       0.0
P-1       22    12.95       0.3
C2/c      44    13.19       0.5
P1        22    12.99       0.6
P-1       22    13.77       1.3
P1        22    13.08       4.5
P1        22    12.82       8.3
C2        44    13.42       9.8
P1        44    13.40       9.9
P1        22    12.49      11.9
P-1       22    14.40      13.2
P1        22    12.84      13.4

The lowest of them:
P1; a 6.295, b 6.348, c 8.201, α 77.3, β 89.0, γ 65.8
Ca 0.488 0.278 0.703
Ca 0.848 0.725 0.608
Ca 0.891 0.381 0.343
Ca 0.251 0.828 0.249
Cr 0.180 0.948 0.739
Cr 0.559 0.159 0.213
O 0.871 0.615 0.022
O 0.870 0.492 0.930
F 0.878 0.102 0.204
F 0.524 0.205 0.981
F 0.120 0.277 0.692
F 0.861 0.005 0.747
F 0.124 0.994 0.499
F 0.500 0.888 0.726
F 0.221 0.631 0.743
F 0.215 0.901 0.970
F 0.077 0.602 0.401
F 0.518 0.475 0.208
F 0.662 0.504 0.550
F 0.615 0.113 0.453
F 0.618 0.830 0.259
F 0.239 0.218 0.225
Ca has 7 or 8 O/F at 2.22–2.70 Å; Cr has 6 F at 1.86–1.94 Å; O–O contacts of 1.20 Å.

The lowest states of the two searches for CrGaOF6, in the potential:
group  atoms  Å³/atom  meV/atom
C2        18    12.98       0.0
Cm        18    12.99       0.0
P-1       18    12.96       0.8
Cm        18    13.03       1.1
Cm        18    12.84       8.3
P1        18    12.85       9.1
P1        36    12.36       9.4
P1        36    12.29       9.5
Cm        36    12.30       9.6
Cm        36    12.35      10.1
Cm        18    12.32      10.2
P1        36    12.73      11.6

The lowest of them:
C2; a 11.429, b 7.532, c 6.142, α 90.0, β 117.9, γ 90.0
Cr 4c 0.817 0.251 0.771
Ga 4c 0.181 0.753 0.224
O 4c 0.027 0.501 0.611
F 4c 0.835 0.504 0.792
F 4c 0.147 0.233 0.501
F 4c 0.145 0.772 0.497
F 4c 0.695 0.501 0.230
F 4c 0.250 0.253 0.996
F 2a 0.000 0.771 0.000
F 2a 0.000 0.231 0.000
Cr has 6 F at 1.89–1.92 Å; Ga has 6 F at 1.86–1.91 Å; O–O contacts of 1.20 Å.
